# More states and competing phases in DFT: CsPoF3

DFT here is VASP in r²SCAN+rVV10.

S31, as DFT relaxed it:
P1; a 9.524, b 10.998, c 14.852, α 94.2, β 106.5, γ 98.8
Cs 0.002 0.767 0.998
Cs 0.488 0.764 0.988
Cs 0.225 0.090 0.856
Cs 0.266 0.442 0.117
Cs 0.678 0.758 0.330
Cs 0.158 0.744 0.316
Cs 0.899 0.047 0.193
Cs 0.951 0.444 0.471
Cs 0.324 0.741 0.669
Cs 0.847 0.732 0.665
Cs 0.548 0.003 0.517
Cs 0.600 0.485 0.805
Po 0.626 0.256 0.049
Po 0.604 0.260 0.245
Po 0.776 0.541 0.140
Po 0.384 0.980 0.181
Po 0.331 0.241 0.391
Po 0.305 0.248 0.581
Po 0.450 0.535 0.466
Po 0.059 0.971 0.522
Po 0.827 0.241 0.711
Po 0.851 0.255 0.914
Po 0.119 0.520 0.823
Po 0.714 0.966 0.840
F 0.196 0.594 0.966
F 0.339 0.565 0.818
F 0.586 0.928 0.172
F 0.927 0.929 0.839
F 0.306 0.966 0.031
F 0.569 0.588 0.144
F 0.216 0.369 0.893
F 0.722 0.590 0.002
F 0.323 0.790 0.149
F 0.844 0.737 0.167
F 0.489 0.957 0.843
F 0.775 0.945 0.985
F 0.862 0.564 0.293
F 0.997 0.549 0.132
F 0.248 0.901 0.506
F 0.978 0.942 0.372
F 0.160 0.951 0.185
F 0.242 0.579 0.472
F 0.842 0.273 0.296
F 0.392 0.568 0.323
F 0.987 0.782 0.501
F 0.511 0.729 0.483
F 0.341 0.205 0.188
F 0.442 0.924 0.319
F 0.533 0.566 0.619
F 0.674 0.547 0.465
F 0.045 0.217 0.712
F 0.625 0.901 0.690
F 0.837 0.958 0.524
F 0.909 0.570 0.830
F 0.555 0.261 0.657
F 0.066 0.534 0.671
F 0.666 0.773 0.839
F 0.153 0.712 0.819
F 0.055 0.201 0.515
F 0.117 0.934 0.664
Cs has 6 to 12 F at 2.81–3.61 Å; Po has 0 to 6 F at 2.06–3.61 Å.

The relaxation of S31 on the coarser k-mesh, printed by the script:
step    energy/eV  volume/Å³  force/(eV/Å)  pressure/GPa  cycles
   1  -1264.83621   1526.999        1.1147        -0.787      12
   2  -1264.79173   1496.656        1.3438        -0.433      11
   3  -1265.02265   1502.938        0.6023        -0.284      12
   4  -1265.09502   1470.394         0.952         0.363      12
   5  -1265.15435   1469.003        0.5245         0.335      12
   6  -1265.24101    1464.76        0.5542         0.092      12
   7  -1265.19857   1477.253        0.5957        -0.279      12
   8  -1265.16026   1465.626        1.4781        -0.061      13
   9  -1265.33103   1473.825        0.7022        -0.169      12
  10  -1265.28367   1483.422         1.135         -0.23      12
  11  -1265.42742    1467.56        0.5779        -0.276      12
  12  -1265.45879   1457.996        0.6552         0.099      12
  13   -1265.5069   1463.034        0.5731         0.012      12
  14  -1265.54863   1463.621        0.4213        -0.099      12
  15  -1265.50185   1464.937        0.7953         -0.35      13
  16  -1265.62524   1460.239        0.4433         0.026      13
  17  -1265.66186   1454.791        0.4598         0.048      13
  18  -1265.63074   1465.106        0.4812        -0.068      12
  19  -1265.70197   1463.803        0.4791        -0.152      12
  20  -1265.71062   1462.518        0.4856        -0.019      12
  21  -1265.70458    1468.13         0.494        -0.006      11
  22  -1265.68483   1462.007        0.6857         0.031      13
  23  -1265.76238   1460.933        0.4218        -0.054      12
  24  -1265.63143   1470.396        1.0484         0.005      13
  25  -1265.72156   1464.905        0.5677        -0.079      13
  26  -1265.77413   1462.926        0.3531          0.07      12
  27  -1265.76029   1465.206        0.3113        -0.061      12
  28   -1265.7566   1460.496        0.4102        -0.045      12
  29  -1265.76625   1462.685        0.5238        -0.061      12
  30  -1265.79361   1463.385        0.2095        -0.069      12
  31  -1265.80107   1460.158        0.2606        -0.004      12
  32  -1265.80005   1461.571        0.3859         0.035      11
  33  -1265.79655    1466.17        0.2027        -0.056      11
  34  -1265.80797   1461.685        0.1815         0.028      12
  35  -1265.80689   1464.081        0.2574        -0.075      13
  36  -1265.81519   1460.855        0.1596         0.029      11
  37  -1265.81899   1463.725        0.1014        -0.044      13
  38  -1265.82178   1461.499        0.0673         0.002      12
  39  -1265.82157    1462.03        0.0709         0.009      12
  40  -1265.82308   1462.598        0.0378        -0.018      13

VASP's OSZICAR for S31, on the final 3×2×2 k-mesh:
       N       E                     dE             d eps       ncg     rms          rms(c)
DAV:   1    -0.126579546834E+04   -0.12658E+04   -0.11208E+01  8160   0.185E+01    0.442E+00
DAV:   2    -0.126581624714E+04   -0.20779E-01   -0.12417E+00 10335   0.501E+00    0.353E+00
DAV:   3    -0.126578072708E+04    0.35520E-01   -0.20810E-01 10605   0.280E+00    0.131E+00
DAV:   4    -0.126577495288E+04    0.57742E-02   -0.64303E-02 10305   0.128E+00    0.717E-01
DAV:   5    -0.126577395462E+04    0.99827E-03   -0.13983E-02 10875   0.596E-01    0.407E-01
DAV:   6    -0.126577227908E+04    0.16755E-02   -0.39839E-03 10335   0.481E-01    0.910E-02
DAV:   7    -0.126577212673E+04    0.15235E-03   -0.16721E-03 10020   0.136E-01    0.616E-02
DAV:   8    -0.126577201139E+04    0.11533E-03   -0.46750E-04  8670   0.100E-01    0.435E-02
DAV:   9    -0.126577197122E+04    0.40175E-04   -0.95500E-05  6480   0.622E-02    0.171E-02
DAV:  10    -0.126577195430E+04    0.16917E-04   -0.10182E-04  6405   0.496E-02
   1 F= -.12657720E+04 E0= -.12657720E+04  d E =-.966186E-53

S32, as DFT relaxed it:
P1; a 9.291, b 9.607, c 11.357, α 84.7, β 81.6, γ 89.9
Cs 0.229 0.749 0.739
Cs 0.752 0.728 0.754
Cs 0.047 0.522 0.439
Cs 0.916 0.977 0.007
Cs 0.743 0.270 0.761
Cs 0.248 0.259 0.741
Cs 0.540 0.025 0.480
Cs 0.434 0.460 0.045
Po 0.919 0.177 0.287
Po 0.221 0.095 0.242
Po 0.981 0.475 0.989
Po 0.203 0.799 0.184
Po 0.499 0.752 0.245
Po 0.534 0.528 0.530
Po 0.441 0.972 0.944
Po 0.015 0.030 0.540
F 0.016 0.239 0.587
F 0.748 0.479 0.984
F 0.009 0.806 0.548
F 0.199 0.484 0.910
F 0.299 0.525 0.577
F 0.975 0.693 0.955
F 0.749 0.513 0.572
F 0.987 0.264 0.941
F 0.407 0.554 0.339
F 0.102 0.533 0.139
F 0.505 0.492 0.717
F 0.972 0.502 0.806
F 0.525 0.736 0.580
F 0.223 0.992 0.906
F 0.535 0.303 0.546
F 0.669 0.977 0.891
F 0.788 0.021 0.599
F 0.460 0.194 0.927
F 0.237 0.027 0.571
F 0.459 0.759 0.907
F 0.676 0.632 0.361
F 0.553 0.964 0.129
F 0.995 0.990 0.725
F 0.464 0.001 0.761
Cs has 5 to 12 F at 2.81–3.58 Å; Po has 0 to 6 F at 2.06–2.83 Å.

The relaxation of S32 on the coarser k-mesh, printed by the script:
step   energy/eV  volume/Å³  force/(eV/Å)  pressure/GPa  cycles
   1  -843.72964   1074.914        0.7994        -0.681      13
   2  -843.70639   1053.549        1.1817        -0.407      13
   3  -843.81402   1054.591        0.8821         0.155      14
   4  -843.80149   1035.066        0.6675         0.389      14
   5   -843.8322   1048.894        0.8261         0.184      12
   6  -843.91382    1048.98        0.9243         0.147      12
   7  -843.88954   1035.975        0.6014         0.071      14
   8  -843.92518   1050.474        0.5173        -0.241      12
   9  -843.83774   1049.265        0.9457        -0.055      14
  10  -843.96915   1047.257        0.4816        -0.063      13
  11  -843.97254    1041.28        0.5289         0.343      12
  12  -843.94511   1047.891        0.8179         -0.02      12
  13  -843.96597   1048.366        0.4623        -0.205      14
  14  -843.98603   1053.005        0.6801          -0.2      13
  15   -843.9293   1044.912        0.8037         0.057      12
  16  -844.00884   1046.955        0.4213        -0.022      12
  17  -843.98595   1047.515        0.4597         0.038      11
  18  -844.03137   1045.346         0.402        -0.048      12
  19  -843.97473   1044.615        0.8692         0.398      13
  20  -844.05367   1050.707        0.2395        -0.195      12
  21  -844.06103   1045.045        0.2458         0.109      13
  22  -844.07173   1042.745        0.2081         0.149      14
  23  -844.07469   1046.461        0.2154        -0.091      12
  24  -844.08357    1045.69         0.147        -0.033      12
  25  -844.08351   1042.845        0.2202         0.096      14
  26  -844.09047   1043.384        0.0925         0.042      13
  27  -844.09477   1042.903        0.1181        -0.032      12
  28  -844.08783   1041.646        0.1496        -0.087      12
  29   -844.0884   1037.192         0.163         -0.08      12
  30  -844.09518   1037.085         0.123         0.065      13
  31  -844.09907   1037.814        0.0959         0.021      12
  32   -844.1042   1035.967        0.1013         0.001      14
  33  -844.10656   1033.886        0.1131        -0.044      11
  34  -844.11257   1033.442        0.0504        -0.001      13
  35   -844.1144   1031.936        0.0669         0.033      14
  36  -844.11635   1031.293        0.0626         0.015      13
  37  -844.11824   1030.473        0.0568        -0.026      13
  38  -844.11932   1026.034        0.0882         0.028      11
  39  -844.12058   1026.225        0.1285         0.018      13
  40  -844.12438   1021.526        0.0668        -0.029      14
  41  -844.12501   1018.969        0.1097         0.009      14
  42  -844.11389   1018.969        0.1111         0.007      16
  43  -844.05881    1039.47         0.483        -0.333      14
  44  -844.09351   1017.608        0.6082         0.119      12
  45  -844.10834   1019.152        0.1624         0.019      13
  46  -844.09209   1013.974        0.3363         0.073      10
  47  -844.10186   1021.503        0.3186         0.025      12
  48  -844.10672   1017.395        0.1858         0.047      11
  49  -844.10663   1015.536        0.1765         0.053      13
  50  -844.11211   1019.378        0.1235        -0.005      13
  51  -844.11347   1015.195        0.1359         0.071      12
  52  -844.10238   1015.175        0.2289         0.032      13
  53  -844.12489   1018.969        0.1098         0.003      15
  54  -844.07043    1039.47        0.4794        -0.343      16
  55  -844.10916   1019.723        0.5481          0.09      11
  56  -844.12118   1018.988        0.1537         0.024      13
  57  -844.12208   1016.715        0.1906         0.052      14
  58  -844.09502   1023.584        0.4046         0.021      13
  59  -844.08503   1014.755        0.4525         0.054      11
  60  -844.11583   1016.676        0.2164         0.016      11
  61  -844.12317   1017.016        0.1353         0.029      14
  62  -844.12039   1014.775        0.2243         0.022      12
  63  -844.10868   1014.171        0.3482         0.049      14
  64  -844.12593   1016.702        0.1488          0.03      10
  65  -844.12386   1015.453        0.2025        -0.016      13
  66  -844.12853   1014.495        0.0861         0.033      11
  67  -844.12707   1015.797        0.0926        -0.007      12
  68  -844.12934   1014.012        0.0619         0.017      13
  69  -844.12875   1015.297        0.0925         0.002      12
  70   -844.1314   1013.652        0.0461         0.011      13
  71  -844.13152    1012.99        0.0498         0.004      13
  72  -844.13264   1011.121        0.0696         0.001      13
  73  -844.13353   1008.043        0.0454         0.026      13
  74  -844.13488   1006.071        0.0599         0.022      13
  75  -844.13563   1000.502        0.1264        -0.024      14
  76  -844.13784   1000.214        0.0615         0.049      11
  77  -844.13787   1001.646        0.0488        -0.036      13
  78  -844.13856    998.376        0.0393         0.013      12

VASP's OSZICAR for S32, on the final 3×3×2 k-mesh:
       N       E                     dE             d eps       ncg     rms          rms(c)
DAV:   1    -0.844209494750E+03   -0.84421E+03   -0.75243E+00  6915   0.181E+01    0.372E+00
DAV:   2    -0.844148541619E+03    0.60953E-01   -0.97969E-01  8250   0.734E+00    0.305E+00
DAV:   3    -0.844132223647E+03    0.16318E-01   -0.14848E-01  8730   0.208E+00    0.202E+00
DAV:   4    -0.844123805359E+03    0.84183E-02   -0.35162E-02  8040   0.127E+00    0.753E-01
DAV:   5    -0.844118120140E+03    0.56852E-02   -0.14996E-02  8805   0.778E-01    0.133E-01
DAV:   6    -0.844117974110E+03    0.14603E-03   -0.61415E-03  8550   0.366E-01    0.139E-01
DAV:   7    -0.844117634957E+03    0.33915E-03   -0.70824E-04  7425   0.184E-01    0.661E-02
DAV:   8    -0.844117348141E+03    0.28682E-03   -0.10171E-03  7365   0.148E-01    0.644E-02
DAV:   9    -0.844117351456E+03   -0.33152E-05   -0.39764E-04  7650   0.959E-02    0.411E-02
DAV:  10    -0.844117368827E+03   -0.17372E-04   -0.55549E-05  5475   0.359E-02    0.248E-02
DAV:  11    -0.844117394965E+03   -0.26138E-04   -0.15634E-05  3690   0.273E-02    0.817E-03
DAV:  12    -0.844117403054E+03   -0.80882E-05   -0.10485E-05  3930   0.217E-02
   1 F= -.84411740E+03 E0= -.84411740E+03  d E =-.273460E-38

S34, as DFT relaxed it:
P1; a 7.769, b 8.189, c 8.402, α 68.5, β 79.8, γ 71.1
Cs 0.689 0.661 0.831
Cs 0.266 0.359 0.155
Cs 0.232 0.793 0.556
Cs 0.735 0.235 0.417
Po 0.161 0.908 0.071
Po 0.806 0.081 0.923
Po 0.736 0.779 0.275
Po 0.229 0.242 0.710
F 0.079 0.087 0.228
F 0.278 0.726 0.915
F 0.881 0.548 0.184
F 0.432 0.282 0.817
F 0.072 0.480 0.777
F 0.525 0.739 0.178
F 0.318 0.421 0.490
F 0.644 0.596 0.501
F 0.453 0.040 0.656
F 0.856 0.831 0.463
F 0.512 0.983 0.327
F 0.096 0.209 0.526
Cs has 7 to 9 F at 2.87–3.43 Å; Po has 1 to 5 F at 2.07–2.95 Å.

The relaxation of S34 on the coarser k-mesh, printed by the script:
step   energy/eV  volume/Å³  force/(eV/Å)  pressure/GPa  cycles
   1  -421.68098     494.12        0.7796        -0.679       9
   2  -421.66172    484.296        1.1378        -0.315      10
   3  -421.65832    474.906         1.044         0.599      12
   4  -421.74122    481.286        0.6393        -0.342      12
   5  -421.78397    471.652        0.3529         0.101      12
   6  -421.80692    470.855        0.3098         0.317      11
   7  -421.79882     472.58        0.4468        -0.096      11
   8  -421.77601    474.552        0.6746        -0.223      13
   9  -421.76984    471.159        0.6849        -0.233      12
  10  -421.81097    470.243        0.4698        -0.127      12
  11  -421.82158    471.684        0.4142        -0.166      13
  12  -421.83204    468.138        0.3302         0.032      12
  13  -421.82976    471.086        0.2297        -0.025      12
  14  -421.83663    469.204        0.1878         0.014      12
  15  -421.84305    470.351        0.2692         0.018      12
  16  -421.85089    469.909        0.1869        -0.084      10
  17  -421.85119    468.922        0.1323         0.045      10
  18  -421.85283    469.806        0.1761         0.058      10
  19  -421.85465    469.808        0.0694        -0.073      12
  20  -421.85536    469.114         0.064        -0.014      11
  21   -421.8561    469.021        0.0363         0.037      12
  22  -421.85655    469.007        0.0249         0.022      11
  23  -421.85656    469.742        0.0224        -0.041      14
  24  -421.85674     469.33        0.0137             0      14

VASP's OSZICAR for S34, on the final 3×3×3 k-mesh:
       N       E                     dE             d eps       ncg     rms          rms(c)
DAV:   1    -0.422223894085E+03   -0.42222E+03   -0.55028E+00  5832   0.191E+01    0.442E+00
DAV:   2    -0.421850809834E+03    0.37308E+00   -0.15305E+00  5832   0.155E+01    0.213E+00
DAV:   3    -0.421858508330E+03   -0.76985E-02   -0.22739E-01  5976   0.288E+00    0.166E+00
DAV:   4    -0.421857405492E+03    0.11028E-02   -0.32556E-02  5824   0.177E+00    0.788E-01
DAV:   5    -0.421856169042E+03    0.12365E-02   -0.94140E-03  6008   0.113E+00    0.143E-01
DAV:   6    -0.421856195826E+03   -0.26785E-04   -0.15602E-03  6000   0.359E-01    0.649E-02
DAV:   7    -0.421856234519E+03   -0.38693E-04   -0.14473E-04  5840   0.111E-01    0.248E-02
DAV:   8    -0.421856244556E+03   -0.10037E-04   -0.32609E-05  4280   0.565E-02    0.108E-02
DAV:   9    -0.421856244711E+03   -0.15467E-06   -0.64324E-06  2744   0.286E-02
   1 F= -.42185624E+03 E0= -.42185624E+03  d E =-.117301E-67

S35, as DFT relaxed it:
P1; a 9.462, b 11.999, c 14.723, α 77.3, β 74.4, γ 71.7
Cs 0.168 0.732 0.168
Cs 0.711 0.757 0.159
Cs 0.048 0.373 0.985
Cs 0.748 0.019 0.309
Cs 0.823 0.753 0.845
Cs 0.324 0.742 0.832
Cs 0.766 0.444 0.715
Cs 0.403 0.024 0.980
Cs 0.488 0.723 0.520
Cs 0.990 0.764 0.503
Cs 0.438 0.502 0.362
Cs 0.050 0.033 0.632
Po 0.658 0.234 0.527
Po 0.659 0.242 0.070
Po 0.279 0.949 0.307
Po 0.555 0.548 0.039
Po 0.348 0.291 0.180
Po 0.342 0.240 0.631
Po 0.942 0.976 0.976
Po 0.201 0.529 0.701
Po 0.300 0.228 0.399
Po 0.003 0.237 0.364
Po 0.572 0.959 0.645
Po 0.922 0.533 0.366
F 0.515 0.937 0.796
F 0.360 0.887 0.176
F 0.172 0.916 0.982
F 0.778 0.563 0.029
F 0.723 0.948 0.976
F 0.698 0.570 0.351
F 0.507 0.624 0.166
F 0.985 0.551 0.217
F 0.592 0.240 0.387
F 0.324 0.769 0.346
F 0.369 0.464 0.188
F 0.512 0.728 0.988
F 0.211 0.926 0.459
F 0.022 0.951 0.831
F 0.650 0.914 0.505
F 0.429 0.532 0.705
F 0.371 0.918 0.645
F 0.340 0.575 0.009
F 0.136 0.569 0.842
F 0.641 0.544 0.892
F 0.336 0.112 0.172
F 0.988 0.792 0.994
F 0.083 0.389 0.784
F 0.803 0.925 0.659
F 0.900 0.937 0.127
F 0.859 0.717 0.338
F 0.509 0.906 0.317
F 0.263 0.569 0.547
F 0.071 0.921 0.304
F 0.974 0.600 0.683
F 0.825 0.565 0.511
F 0.172 0.714 0.679
F 0.994 0.147 0.975
F 0.634 0.776 0.676
F 0.749 0.227 0.650
F 0.122 0.575 0.368
Cs has 4 to 13 F at 2.78–3.59 Å; Po has 0 to 6 F at 2.04–3.53 Å.

The relaxation of S35 on the coarser k-mesh, printed by the script:
step    energy/eV  volume/Å³  force/(eV/Å)  pressure/GPa  cycles
   1  -1265.38229   1568.712        1.2119        -0.835      11
   2  -1265.36541    1537.54        1.4158        -0.443      11
   3  -1265.46783   1545.511        0.7292        -0.082      12
   4  -1265.54746   1517.085        0.5627         0.303      11
   5    -1265.569   1506.472        0.5928         0.177      13
   6  -1265.70281   1521.628        0.4364         0.045      13
   7  -1265.72084   1524.791        0.8806        -0.239      13
   8  -1265.72083   1533.853        0.4693        -0.294      13
   9    -1265.597   1521.412        1.0495         0.364      13
  10  -1265.68456   1536.503        0.5496        -0.244      13
  11  -1265.81014   1512.892        0.5182         0.031      13
  12  -1265.79012   1518.979        0.6707         0.175      13
  13  -1265.80334   1521.105        0.5182         -0.08      13
  14  -1265.87119   1526.785         0.555        -0.082      11
  15  -1265.83212   1526.272        0.6313        -0.051      13
  16  -1265.85769    1518.72        0.4954         0.113      14
  17  -1265.89437   1517.055        0.4705        -0.045      13
  18  -1265.89171   1518.181         0.593         -0.09      13
  19  -1265.82559   1520.598        0.9071         0.039      13
  20  -1265.94023   1521.527        0.4163         0.022      11
  21   -1265.9181    1512.13           0.6        -0.103      12
  22  -1265.96584   1518.168        0.4834        -0.037      13
  23  -1265.96056   1510.565        0.3413         0.016      13
  24  -1265.96937   1519.731          0.47        -0.195      12
  25  -1265.97402   1507.025        0.2613         0.165      15
  26  -1265.99598    1516.14        0.3845        -0.077      12
  27  -1265.99668    1515.37        0.2526        -0.053      12
  28  -1266.00784   1512.657        0.2595        -0.015      12
  29  -1266.00329   1514.461        0.2828        -0.039      12
  30  -1266.01449    1513.02        0.1579        -0.002      11
  31  -1266.00921   1515.508        0.1682        -0.035      12
  32  -1266.02057   1515.955        0.1694        -0.078      13
  33  -1266.02321   1512.701        0.0934        -0.012      11
  34  -1266.02638    1512.95        0.0942        -0.002      11
  35  -1266.02592   1516.698        0.1066        -0.038      12
  36  -1266.02816    1515.58        0.0433        -0.049      12
  37  -1266.02924   1514.224        0.0509        -0.035      14
  38  -1266.03069   1512.954         0.044        -0.006      13
  39  -1266.03116   1514.151        0.0853        -0.049      12
  40  -1266.03321   1513.058        0.0517        -0.035      12
  41  -1266.03385   1511.517        0.0515        -0.003      13

VASP's OSZICAR for S35, on the final 3×2×2 k-mesh:
       N       E                     dE             d eps       ncg     rms          rms(c)
DAV:   1    -0.126605815277E+04   -0.12661E+04   -0.11276E+01  8160   0.185E+01    0.473E+00
DAV:   2    -0.126607455028E+04   -0.16398E-01   -0.13002E+00 10260   0.520E+00    0.346E+00
DAV:   3    -0.126603425870E+04    0.40292E-01   -0.27411E-01 10560   0.316E+00    0.109E+00
DAV:   4    -0.126602621873E+04    0.80400E-02   -0.79805E-02 10095   0.136E+00    0.736E-01
DAV:   5    -0.126602282743E+04    0.33913E-02   -0.15125E-02 10665   0.617E-01    0.411E-01
DAV:   6    -0.126602159039E+04    0.12370E-02   -0.18955E-03  9615   0.357E-01    0.180E-01
DAV:   7    -0.126602106196E+04    0.52843E-03   -0.17772E-03  9795   0.155E-01    0.672E-02
DAV:   8    -0.126602100750E+04    0.54456E-04   -0.94261E-04  9450   0.145E-01    0.588E-02
DAV:   9    -0.126602096026E+04    0.47239E-04   -0.14211E-04  7530   0.772E-02    0.290E-02
DAV:  10    -0.126602092246E+04    0.37808E-04   -0.18925E-04  7350   0.579E-02    0.102E-02
DAV:  11    -0.126602094131E+04   -0.18850E-04   -0.74841E-05  6480   0.363E-02    0.847E-03
DAV:  12    -0.126602094576E+04   -0.44487E-05   -0.80598E-06  4425   0.191E-02
   1 F= -.12660209E+04 E0= -.12660209E+04  d E =-.126945E-38

S36, as DFT relaxed it:
P1; a 9.297, b 12.328, c 14.465, α 94.7, β 108.7, γ 104.6
Cs 0.691 0.748 0.839
Cs 0.177 0.739 0.832
Cs 0.926 0.431 0.991
Cs 0.972 0.072 0.716
Cs 0.356 0.742 0.157
Cs 0.834 0.760 0.159
Cs 0.571 0.486 0.293
Cs 0.664 0.061 0.049
Cs 0.017 0.750 0.517
Cs 0.514 0.744 0.520
Cs 0.203 0.422 0.605
Cs 0.281 0.013 0.373
Po 0.693 0.216 0.413
Po 0.319 0.230 0.996
Po 0.445 0.965 0.717
Po 0.421 0.517 0.946
Po 0.504 0.246 0.808
Po 0.892 0.293 0.300
Po 0.119 0.962 0.026
Po 0.096 0.565 0.307
Po 0.211 0.226 0.163
Po 0.566 0.253 0.620
Po 0.758 0.960 0.380
Po 0.758 0.524 0.649
F 0.677 0.939 0.223
F 0.488 0.914 0.856
F 0.884 0.935 0.027
F 0.213 0.548 0.958
F 0.329 0.923 0.026
F 0.992 0.544 0.645
F 0.362 0.573 0.809
F 0.848 0.548 0.804
F 0.886 0.161 0.518
F 0.367 0.790 0.681
F 0.332 0.348 0.798
F 0.499 0.693 0.984
F 0.352 0.935 0.560
F 0.176 0.915 0.168
F 0.520 0.904 0.370
F 0.884 0.607 0.308
F 0.974 0.938 0.375
F 0.661 0.547 0.959
F 0.040 0.616 0.165
F 0.508 0.551 0.103
F 0.660 0.130 0.843
F 0.036 0.785 0.995
F 0.075 0.413 0.203
F 0.181 0.744 0.348
F 0.012 0.929 0.868
F 0.817 0.914 0.522
F 0.204 0.934 0.707
F 0.548 0.558 0.655
F 0.652 0.931 0.706
F 0.337 0.595 0.317
F 0.688 0.559 0.501
F 0.189 0.582 0.468
F 0.980 0.212 0.063
F 0.700 0.786 0.342
F 0.456 0.235 0.303
F 0.838 0.703 0.678
Cs has 5 to 12 F at 2.78–3.54 Å; Po has 0 to 6 F at 2.05–2.76 Å.

The relaxation of S36 on the coarser k-mesh, printed by the script:
step    energy/eV  volume/Å³  force/(eV/Å)  pressure/GPa  cycles
   1  -1264.85924   1545.946        1.0714        -0.854      11
   2  -1264.82124   1518.704        1.4984        -0.567      11
   3  -1264.97205   1513.369        1.0736          0.09      13
   4  -1264.88228   1485.137         1.608         0.471      12
   5  -1265.04933   1506.504        0.7577         0.137      13
   6  -1265.04088   1501.984        0.7917        -0.113      13
   7  -1265.09897   1504.507        0.4213         -0.16      13
   8   -1265.1445   1496.888         0.628        -0.127      12
   9  -1265.16426   1503.698        0.4267        -0.013      12
  10  -1265.12404   1503.611        1.1228        -0.169      13
  11  -1265.14196   1499.431        0.6623         0.175      13
  12  -1265.03748   1491.194        1.6116         0.015      13
  13  -1265.15568   1502.736        0.7918        -0.244      12
  14  -1265.22208    1498.38        0.6018        -0.017      13
  15   -1265.1869   1496.396        0.7546         0.119      12
  16   -1265.2328   1496.848        0.5385        -0.102      13
  17  -1265.20414   1495.667        0.7991         0.004      12
  18  -1265.24852   1500.688        0.4781         -0.01      13
  19  -1265.23031   1493.857        0.4467         0.104      13
  20  -1265.29236   1501.273        0.3208        -0.068      12
  21  -1265.23793   1483.547        0.7911          0.05      12
  22  -1265.32943   1496.853          0.28        -0.033      12
  23  -1265.30166   1492.214        0.4251         0.006      12
  24  -1265.34351   1488.055        0.3607           0.1      14
  25  -1265.32768   1493.462        0.5723        -0.074      12
  26  -1265.35943   1494.113        0.4532        -0.089      12
  27  -1265.36009    1492.14        0.4727         0.015      11
  28  -1265.37261   1491.916        0.4561        -0.088      13
  29  -1265.39253   1488.175        0.3533         0.093      13
  30  -1265.41089    1488.56        0.2994         -0.06      11
  31   -1265.4125   1491.106        0.3455        -0.071      11
  32  -1265.42248   1487.649        0.3536         0.063      12
  33  -1265.44246   1484.839         0.253        -0.021      11
  34  -1265.44293    1484.78        0.2802          0.04      11
  35  -1265.45212   1486.915        0.2912        -0.052      11
  36  -1265.45905   1486.128          0.32          0.07      10
  37  -1265.46283   1484.034        0.2219         0.006      12
  38  -1265.47063   1485.556        0.1975         0.001      13
  39  -1265.47564   1487.083        0.1435        -0.057      12
  40  -1265.48181   1483.814        0.1541         0.039      11
  41  -1265.48556   1481.313        0.1581         0.023      10
  42  -1265.22605   1481.313          0.28         0.079      12
  43  -1265.16853   1511.125        0.5551        -0.301      15
  44  -1265.19634   1502.258        0.6514         0.042      12
  45  -1265.24139   1498.706        0.5126         -0.06      11
  46  -1265.25486   1507.602        0.4275         0.003      13
  47   -1265.2112   1507.622        0.8187          0.11      13
  48  -1265.20393   1507.204        0.6595        -0.019      14
  49  -1265.20129   1500.686        0.7688        -0.252      14
  50  -1265.21336   1498.577        0.6287         0.147      12
  51  -1265.30772   1503.855        0.3844        -0.058      13
  52  -1265.30987   1503.855        0.3799        -0.083      11
  53  -1265.23728   1473.974        0.4072         0.317      10
  54   -1265.2707    1506.52        0.9376         0.084      12
  55  -1265.21261   1494.899        0.9646         0.078      12
  56  -1265.26163   1500.796        0.7258         0.001      11
  57  -1265.29567   1508.418        0.5429        -0.184      11
  58  -1265.31017    1495.57        0.5253         0.207      13
  59   -1265.2649   1509.301        0.9484         0.041      13
  60  -1265.32576   1501.938        0.4422        -0.109      14
  61  -1265.24732   1504.863        1.0195         0.079      13
  62  -1265.25839    1502.44        0.6862        -0.017      12
  63  -1265.27337     1501.9        1.0776         0.236      11
  64  -1265.28517   1507.203        0.6353         -0.04      12
  65   -1265.2683   1506.712        0.6939        -0.065      13
  66  -1265.28424    1500.58        0.7483         0.229      13
  67  -1265.33792   1503.951        0.3746        -0.084      13
  68  -1265.28023   1506.641        0.6034         0.161      12
  69  -1265.34266   1501.905        0.3659        -0.014      12
  70   -1265.3623   1501.905        0.4095         0.035      12
  71  -1265.33817   1504.056         0.377        -0.011      12
  72   -1265.3705   1505.229        0.3646        -0.074      11
  73  -1265.36931   1499.886         0.244         0.034      12
  74  -1265.37138   1503.753        0.2952        -0.027      11
  75  -1265.36484    1500.08        0.2992        -0.017      11
  76  -1265.38479   1501.916        0.2606        -0.012      11
  77  -1265.38635   1500.142        0.1887         0.054      12
  78  -1265.38702   1501.429        0.2138        -0.068      13
  79  -1265.38877   1503.037         0.259        -0.014      12
  80  -1265.39804   1501.322        0.1473         0.038      11
  81   -1265.4011   1502.089        0.1054        -0.043      11
  82  -1265.40505   1500.527        0.0573        -0.028      11
  83   -1265.4063    1500.42        0.0625         0.067      11
  84  -1265.40758   1503.361        0.0598        -0.036      12
  85  -1265.41001   1501.755        0.0593         -0.06      13
  86  -1265.41592   1499.673        0.0679        -0.054      12
  87   -1265.4261   1496.905        0.1125        -0.081      12
  88  -1265.43468   1493.643        0.1526        -0.068      11
  89  -1265.43687   1492.192        0.1887        -0.101      12
  90  -1265.44277   1491.405        0.1712         -0.04      12
  91  -1265.44709   1492.529        0.1268         -0.08      12
  92  -1265.44716   1492.529        0.1272         -0.07      11
  93   -1265.3713   1462.863        0.3597          0.34      12
  94  -1265.27514   1479.393        0.8528          0.21      13
  95  -1265.42406   1491.663        0.3939        -0.018      12
  96  -1265.43115   1484.931        0.3299         0.089      11
  97   -1265.4354   1488.999        0.2953        -0.019      11
  98  -1265.44959   1490.167        0.2191         0.008      11
  99  -1265.42445   1489.618        0.3732         0.067      10
 100  -1265.41973   1487.944        0.3628         0.123      12
 101  -1265.41023   1496.495        0.3863        -0.305      12
 102  -1265.41936   1488.834        0.4106         0.114      12
 103  -1265.43579   1491.714        0.3371         0.022      12
 104  -1265.41537   1493.003        0.4189        -0.059      12
 105  -1265.44435    1490.64        0.2927        -0.103      12
 106  -1265.43826   1490.553        0.3722         0.075      12
 107  -1265.45403   1493.175        0.2383        -0.047      11
 108  -1265.42222   1487.271        0.4416         0.019      11
 109  -1265.41919   1494.203        0.4256        -0.073      12
 110  -1265.44505   1489.121        0.3327         0.022      11
 111   -1265.4426   1489.113        0.3036          0.06      12
 112  -1265.46133   1492.892        0.2946        -0.099      12
 113  -1265.46224   1487.946        0.2849         0.108      11
 114  -1265.46322   1493.106        0.3612        -0.051      12
 115  -1265.46306   1493.421        0.2473        -0.042      13
 116  -1265.46421   1490.481        0.2132         0.037      12
 117  -1265.46399   1493.765        0.2448         -0.04      11
 118  -1265.47006   1493.732        0.2024        -0.037      11
 119  -1265.46032   1493.617        0.3125        -0.027      13
 120  -1265.47072    1491.69        0.1633        -0.033      12
 121  -1265.46857   1492.075        0.2161         0.008      12
 122  -1265.47607   1493.025        0.1026         0.013      12
 123  -1265.47519   1494.412        0.1945        -0.004      11
 124  -1265.47754   1494.091        0.1001        -0.087      11
 125  -1265.47822   1492.296        0.1346         0.013      12
 126  -1265.48008   1492.599        0.0981          0.05      11
 127  -1265.47861   1496.764        0.0854        -0.083      13
 128  -1265.48032   1494.748        0.0867        -0.029      11
 129  -1265.47997   1493.148        0.0705         0.007      11
 130  -1265.48137   1494.388        0.0623        -0.016      13
 131  -1265.48201   1494.012        0.0468         0.006      12
 132  -1265.48301   1495.505        0.0356        -0.035      14

VASP's OSZICAR for S36, on the final 3×2×2 k-mesh:
       N       E                     dE             d eps       ncg     rms          rms(c)
DAV:   1    -0.126548272339E+04   -0.12655E+04   -0.11280E+01  7980   0.185E+01    0.434E+00
DAV:   2    -0.126551283992E+04   -0.30117E-01   -0.12652E+00 10410   0.497E+00    0.355E+00
DAV:   3    -0.126547692290E+04    0.35917E-01   -0.18158E-01 10635   0.261E+00    0.148E+00
DAV:   4    -0.126547162048E+04    0.53024E-02   -0.58558E-02 10350   0.114E+00    0.729E-01
DAV:   5    -0.126547085575E+04    0.76473E-03   -0.12281E-02 10770   0.579E-01    0.415E-01
DAV:   6    -0.126546906279E+04    0.17930E-02   -0.38169E-03 10170   0.463E-01    0.596E-02
DAV:   7    -0.126546903266E+04    0.30131E-04   -0.19911E-03 10065   0.148E-01    0.638E-02
DAV:   8    -0.126546894604E+04    0.86625E-04   -0.27405E-04  8325   0.814E-02    0.385E-02
DAV:   9    -0.126546890811E+04    0.37927E-04   -0.78937E-05  5940   0.506E-02    0.146E-02
DAV:  10    -0.126546890007E+04    0.80366E-05   -0.12322E-04  6780   0.428E-02
   1 F= -.12654689E+04 E0= -.12654689E+04  d E =-.459143E-32

S37, as DFT relaxed it:
P1; a 6.382, b 6.643, c 11.959, α 103.4, β 90.5, γ 91.2
Cs 0.728 0.773 0.252
Cs 0.232 0.251 0.259
Cs 0.750 0.392 0.561
Cs 0.225 0.614 0.952
Po 0.041 0.950 0.748
Po 0.479 0.084 0.772
Po 0.726 0.180 0.038
Po 0.234 0.837 0.472
F 0.995 0.611 0.418
F 0.462 0.606 0.435
F 0.956 0.963 0.060
F 0.503 0.415 0.083
F 0.952 0.424 0.092
F 0.014 0.053 0.438
F 0.729 0.228 0.216
F 0.465 0.055 0.444
F 0.917 0.246 0.859
F 0.153 0.653 0.635
F 0.243 0.780 0.296
F 0.500 0.962 0.070
Cs has 5 or 12 F at 2.90–3.55 Å; Po has 2 or 5 F at 2.05–3.57 Å.

The relaxation of S37 on the coarser k-mesh, printed by the script:
step   energy/eV  volume/Å³  force/(eV/Å)  pressure/GPa  cycles
   1  -421.88385    508.972        0.7617        -0.958      11
   2  -421.90628    498.848        0.8573        -0.575      11
   3  -421.84496    489.183        1.5379         0.616      15
   4  -421.92062    491.741        1.0691        -0.178      12
   5  -421.93109    486.679        0.6206         0.658      13
   6  -421.98614    491.278        0.7758         0.728      12
   7  -421.99094    498.946        0.8637        -0.395      12
   8  -422.01647    492.211        0.7901        -0.304      12
   9  -421.97523    491.377        1.6601         0.605      14
  10   -422.0565    493.874        0.4043          0.22      13
  11  -422.06817    495.734        0.6269         0.126      12
  12  -422.09916    494.815        0.1924        -0.135      11
  13  -422.09803    492.537         0.212         0.115      11
  14  -422.11332    494.632        0.1777         0.044      11
  15  -422.11154    493.737        0.3517         0.021      11
  16  -422.12064     494.11         0.095         0.052      11
  17  -422.12234    495.215        0.1331        -0.048      11
  18   -422.1252    495.213         0.092         0.002      10
  19   -422.1265    496.362        0.0739        -0.104      12
  20  -422.12908    494.627        0.0653        -0.063      11
  21  -422.13099    493.125        0.0551        -0.004      11
  22  -422.13286    492.555        0.0551         0.008      10
  23  -422.13385    492.902        0.0301        -0.035      12
  24  -422.13447    492.828        0.0294        -0.038      12
  25  -422.13508    492.344        0.0253         0.001      11
  26  -422.13527    492.547        0.0107        -0.016      12
  27  -421.80301    492.547        0.8696         0.134      11
  28  -421.79605     502.45        0.8423        -0.295      13
  29  -421.75175    496.513        1.4516        -0.389      13
  30  -421.84169    493.843        0.4787         0.252      15
  31  -421.84908    497.809        0.7869         0.286      13
  32   -421.8599    500.682        0.5844         0.106      13
  33  -421.83901     499.65        0.5641        -0.679      13
  34  -421.89117    496.951        0.5728        -0.069      15
  35  -421.89816    495.845        0.4772         0.074      13
  36   -422.0469    495.845          0.48        -0.031      11
  37   -422.0506    485.991        0.4611         0.453      11
  38  -421.95426     490.32        1.3891        -0.069      13
  39  -421.91904    488.237        1.3687        -0.078      14
  40  -422.07917    488.466        0.5575         0.246      13
  41  -422.02314    497.041         1.162        -0.309      13
  42  -422.04594    493.972        0.4427        -0.212      13
  43  -422.07139    487.881        0.5406         -0.07      14
  44  -422.10579    496.281        0.4438        -0.188      13
  45  -422.10712    487.961        0.3921         0.082      12
  46  -422.12655      491.7        0.1979        -0.027      11
  47  -422.12835    491.466        0.2309         0.015      11
  48  -422.13335    491.927         0.106        -0.064      12
  49  -422.13278    491.141        0.1064         0.085      10
  50  -422.13452    492.036        0.0481        -0.011      12
  51  -422.13438    491.549        0.0417         0.012      11
  52  -422.13483    492.097        0.0363         0.042      11
  53   -422.1347    492.903        0.0263        -0.031      13
  54  -422.13486    492.622        0.0137        -0.024      13
  55  -421.80253    492.622        0.8697         0.131      11
  56  -421.78825     502.53        0.8415        -0.404      12
  57  -421.83076    490.192         0.662         0.245      11
  58  -421.81642    491.887         0.785         0.174      12
  59  -421.85325    496.322         0.689         0.149      13
  60  -421.88183    502.552        0.3387        -0.118      12
  61  -421.90118    494.665        0.4282        -0.061      10
  62  -421.89179    498.986        0.5882        -0.203      12
  63  -421.90851    495.849        0.2169          0.08      13
  64  -421.88965    499.801        0.5178         0.125      12
  65  -421.92545    497.675        0.3065         -0.21      11
  66  -421.91508    497.933        0.5006         0.073      11
  67  -421.92967    496.251         0.242         0.023      11
  68  -421.93176    496.607        0.1494         0.108      11
  69   -421.9356    497.753        0.1358        -0.105      11
  70  -421.93736    496.938        0.0788        -0.002      10
  71  -421.93898    497.484        0.0466        -0.012      12
  72  -421.94116    498.175        0.0569        -0.045      11
  73  -421.94517    498.708        0.0734        -0.147      11
  74  -421.95197    497.241        0.1244        -0.199      12
  75  -421.95836    495.849        0.1594         -0.21      11
  76  -421.97288    493.272        0.1846        -0.125      11
  77  -421.99576    489.609        0.1925         0.101      10
  78  -422.00705    489.165        0.1664         0.072      11
  79  -422.01325    487.829        0.1188         0.157      11
  80  -422.02335     490.83        0.0965         0.047      12
  81  -422.02568    491.052        0.0848         -0.01      10
  82  -422.02782    491.634         0.053        -0.003      12
  83  -422.02937    492.155        0.0403         -0.01      12
  84  -422.03115    492.862        0.0464        -0.005      11
  85  -422.03245     493.58         0.048        -0.036      12
  86  -422.03309    493.001        0.0324         0.011      11
  87  -422.03344     492.99        0.0198         0.022      11

VASP's OSZICAR for S37, on the final 4×4×2 k-mesh:
       N       E                     dE             d eps       ncg     rms          rms(c)
DAV:   1    -0.422101015348E+03   -0.42210E+03   -0.39162E+00  7545   0.159E+01    0.283E+00
DAV:   2    -0.422052698426E+03    0.48317E-01   -0.50560E-01  9525   0.602E+00    0.209E+00
DAV:   3    -0.422039831536E+03    0.12867E-01   -0.75132E-02  9690   0.182E+00    0.121E+00
DAV:   4    -0.422035083971E+03    0.47476E-02   -0.24666E-02 10170   0.121E+00    0.480E-01
DAV:   5    -0.422032255693E+03    0.28283E-02   -0.59324E-03  9450   0.574E-01    0.107E-01
DAV:   6    -0.422031849464E+03    0.40623E-03   -0.25175E-03  9600   0.276E-01    0.835E-02
DAV:   7    -0.422031491212E+03    0.35825E-03   -0.81723E-04  9135   0.195E-01    0.387E-02
DAV:   8    -0.422031429478E+03    0.61734E-04   -0.30883E-04  8835   0.960E-02    0.482E-02
DAV:   9    -0.422031419108E+03    0.10370E-04   -0.11547E-04  8655   0.601E-02    0.270E-02
DAV:  10    -0.422031417689E+03    0.14184E-05   -0.30873E-05  6255   0.341E-02
   1 F= -.42203142E+03 E0= -.42203142E+03  d E =-.519735-146

S38, as DFT relaxed it:
P1; a 6.305, b 11.328, c 13.618, α 100.3, β 90.6, γ 91.0
Cs 0.460 0.755 0.888
Cs 0.924 0.733 0.621
Cs 0.423 0.484 0.582
Cs 0.963 0.079 0.909
Cs 0.434 0.757 0.360
Cs 0.919 0.755 0.123
Cs 0.426 0.424 0.065
Cs 0.933 0.036 0.420
Po 0.544 0.240 0.741
Po 0.973 0.263 0.666
Po 0.413 0.952 0.660
Po 0.967 0.497 0.854
Po 0.514 0.266 0.315
Po 0.088 0.244 0.229
Po 0.421 0.989 0.153
Po 0.920 0.528 0.327
F 0.144 0.589 0.971
F 0.652 0.930 0.551
F 0.891 0.462 0.665
F 0.215 0.904 0.774
F 0.269 0.513 0.792
F 0.660 0.923 0.759
F 0.718 0.553 0.956
F 0.209 0.903 0.531
F 0.077 0.082 0.683
F 0.032 0.361 0.940
F 0.927 0.674 0.828
F 0.432 0.763 0.632
F 0.157 0.567 0.438
F 0.656 0.977 0.043
F 0.693 0.568 0.222
F 0.207 0.934 0.257
F 0.152 0.570 0.227
F 0.662 0.948 0.250
F 0.703 0.571 0.446
F 0.190 0.933 0.037
F 0.259 0.176 0.085
F 0.957 0.317 0.381
F 0.926 0.713 0.354
F 0.445 0.804 0.119
Cs has 5 to 11 F at 2.86–3.60 Å; Po has 0 to 5 F at 2.05–3.48 Å.

The relaxation of S38 on the coarser k-mesh, printed by the script:
step   energy/eV  volume/Å³  force/(eV/Å)  pressure/GPa  cycles
   1  -843.19347    997.708        1.0157        -0.815      12
   2  -843.17947    977.884        1.2669        -0.445      11
   3  -843.24144    976.008        1.3642         0.338      13
   4   -843.3172    966.124        1.0405         0.666      12
   5   -843.3859    973.661        0.8835         0.582      12
   6  -843.42419    979.125        0.7662         -0.05      13
   7  -843.41685     977.86        0.8133        -0.437      13
   8  -843.49975    979.219        0.5994         -0.35      14
   9   -843.5755    974.454        0.3954         0.081      13
  10  -843.55581    977.084         0.734         0.164      13
  11  -843.59257    970.126        0.6694         0.082      13
  12  -843.62243      975.3        0.7877        -0.215      13
  13  -843.61572    978.535         0.737        -0.099      12
  14  -843.67931    971.001        0.5573         0.026      13
  15  -843.58109    956.472         0.942         0.299      16
  16  -843.72563    969.327        0.7489         -0.12      13
  17  -843.74652    964.245        0.6038        -0.235      13
  18  -843.74183    960.099        0.6596         0.373      13
  19  -843.77149    966.748        0.4736        -0.155      12
  20  -843.78473    961.484        0.6167         0.212      13
  21  -843.82376    958.058        0.4931           0.1      11
  22  -843.82078    965.771        0.3651        -0.177      13
  23  -843.86654    960.406        0.4064        -0.071      13
  24  -843.86467    960.781        0.5768         0.043      11
  25  -843.88689    956.947        0.1635         0.062      12
  26  -843.88843    962.176        0.1964        -0.094      12
  27  -843.90059    959.842        0.1706        -0.014      11
  28  -843.90051    958.645        0.1304        -0.011      12
  29  -843.90934    958.754        0.0832        -0.023      11
  30  -843.91108    958.432        0.1427         -0.01      12
  31  -843.91387    958.359        0.0617         0.002      11
  32  -843.91437    959.526        0.0985        -0.032      12
  33  -843.91537    958.713        0.0493        -0.019      12
  34  -843.91552    958.506        0.0916        -0.005      12
  35  -843.91647     958.24        0.0272        -0.003      12
  36  -843.88565     958.24        0.1613        -0.008      12
  37  -843.81754    939.193        0.4668         0.358      12
  38  -843.85466     953.86        0.5149         0.039      12
  39  -843.87586    957.131         0.445         0.047      12
  40  -843.88152    957.765        0.3869        -0.126      12
  41  -843.87796    957.953        0.4838         0.046      13
  42  -843.88722    954.408        0.5297         0.079      11
  43  -843.86468    959.796        0.4754         -0.14      12
  44  -843.84707    954.408        0.6321         0.108      11
  45  -843.81007    973.613        0.6601        -0.209      14
  46  -843.81922    959.798        0.5655        -0.055      12
  47  -843.80023    952.921        1.0063         0.144      13
  48  -843.86989    961.077        0.4168         -0.09      13
  49  -843.85796    962.981        0.4769        -0.234      11
  50  -843.77349    956.243        0.6077         0.242      13
  51  -843.85622    958.394         0.495        -0.027      11
  52  -843.80911    957.083        0.6013         0.093      12
  53  -843.83378    958.203        0.6785         0.002      11
  54  -843.83835     958.14        0.4145        -0.011      13
  55  -843.82013    957.038        0.5094         0.165      13
  56  -843.85819    957.497        0.4031        -0.072      12
  57  -843.88522    956.336        0.3505          0.09      12
  58  -843.88291    959.737        0.2571        -0.058      12
  59  -843.90967    956.854        0.2003         0.032      10
  60  -843.91306     961.62        0.1921          -0.1      11
  61  -843.91607    958.243        0.1321        -0.004      10
  62  -843.91223     956.05        0.1609         0.077      10
  63  -843.91823    958.613        0.0718        -0.001      12
  64  -843.91634    959.761        0.1092         0.016      11
  65  -843.91827    959.605         0.057        -0.022      11
  66  -843.91686    959.954        0.1106        -0.025      12
  67  -843.91811    958.127        0.0921         0.026      11
  68  -843.91868    958.633        0.0505         0.013      11
  69  -843.91925     959.44        0.0415        -0.002      13
  70   -843.9194     959.91        0.0352        -0.004      14
  71  -843.88828     959.91        0.1556        -0.036      11
  72  -843.83058    940.829        0.4112         0.298      12
  73   -843.8563    955.532        0.4424         0.034      13
  74  -843.87586     956.08        0.3915         0.109      12
  75  -843.88553    958.255        0.4033        -0.084      12
  76   -843.8879    954.559        0.2969         0.117      11
  77  -843.89019     957.63        0.4314        -0.071      10
  78   -843.8681    956.465        0.5352         0.038      12
  79  -843.87825     954.81        0.3893         0.202      11
  80  -843.85758    959.764        0.4147        -0.122      12
  81  -843.89895    957.456        0.2468         0.021      12
  82  -843.88579    956.148        0.5879         0.024      12
  83  -843.88375    954.156        0.4262         0.088      11
  84  -843.90362    958.475         0.193        -0.128      12
  85  -843.89929    955.318        0.3673         0.022      11
  86  -843.90554    954.391        0.1664         0.129      11
  87  -843.90737    957.335         0.223        -0.022      11
  88  -843.90514    956.332        0.2013        -0.061      12
  89  -843.91002    956.654         0.127        -0.006      12
  90  -843.90989    955.141        0.0981         0.024      11
  91  -843.91249    955.872        0.1064        -0.009      13
  92  -843.91391    957.111        0.0995         0.031      11
  93  -843.91518    957.973        0.0628        -0.039      12
  94   -843.9152    956.572        0.0608        -0.008      11
  95  -843.91553    956.358        0.0403         0.005      12
  96  -843.91559    956.919        0.0283         0.012      13

VASP's OSZICAR for S38, on the final 4×2×2 k-mesh:
       N       E                     dE             d eps       ncg     rms          rms(c)
DAV:   1    -0.843903331130E+03   -0.84390E+03   -0.79775E+00  7530   0.193E+01    0.358E+00
DAV:   2    -0.843938154799E+03   -0.34824E-01   -0.87133E-01 10240   0.478E+00    0.285E+00
DAV:   3    -0.843920446006E+03    0.17709E-01   -0.68917E-02 10750   0.178E+00    0.157E+00
DAV:   4    -0.843916728721E+03    0.37173E-02   -0.30295E-02  9900   0.691E-01    0.444E-01
DAV:   5    -0.843916250315E+03    0.47841E-03   -0.66719E-03 10910   0.543E-01    0.275E-01
DAV:   6    -0.843915928136E+03    0.32218E-03   -0.84960E-04 10030   0.147E-01    0.126E-01
DAV:   7    -0.843915634466E+03    0.29367E-03   -0.61256E-04 10440   0.158E-01    0.309E-02
DAV:   8    -0.843915599081E+03    0.35385E-04   -0.26753E-04  9360   0.687E-02    0.234E-02
DAV:   9    -0.843915582838E+03    0.16243E-04   -0.46134E-05  5800   0.418E-02    0.947E-03
DAV:  10    -0.843915583158E+03   -0.32018E-06   -0.32865E-05  5120   0.304E-02
   1 F= -.84391558E+03 E0= -.84391558E+03  d E =-.491076E-38

S40, as DFT relaxed it:
P1; a 9.161, b 9.166, c 12.365, α 89.4, β 70.5, γ 89.5
Cs 0.495 0.219 0.762
Cs 0.491 0.714 0.749
Cs 0.907 0.980 0.444
Cs 0.086 0.970 0.076
Cs 0.999 0.717 0.754
Cs 0.978 0.228 0.774
Cs 0.630 0.704 0.352
Cs 0.614 0.474 0.063
Po 0.472 0.112 0.262
Po 0.318 0.367 0.387
Po 0.643 0.957 0.972
Po 0.913 0.361 0.248
Po 0.138 0.569 0.280
Po 0.848 0.464 0.536
Po 0.146 0.471 0.983
Po 0.320 0.987 0.543
F 0.076 0.986 0.604
F 0.389 0.462 0.948
F 0.552 0.952 0.544
F 0.746 0.477 0.712
F 0.613 0.474 0.551
F 0.422 0.946 0.949
F 0.041 0.472 0.594
F 0.886 0.956 0.936
F 0.649 0.192 0.943
F 0.258 0.970 0.364
F 0.666 0.738 0.921
F 0.717 0.971 0.794
F 0.819 0.694 0.555
F 0.940 0.478 0.943
F 0.824 0.241 0.584
F 0.158 0.699 0.948
F 0.315 0.758 0.540
F 0.616 0.838 0.140
F 0.309 0.198 0.613
F 0.162 0.247 0.945
F 0.703 0.196 0.171
F 0.959 0.763 0.261
F 0.274 0.943 0.715
F 0.227 0.474 0.807
Cs has 5 to 12 F at 2.86–3.49 Å; Po has 1 to 6 F at 2.05–3.15 Å.

The relaxation of S40 on the coarser k-mesh, printed by the script:
step   energy/eV  volume/Å³  force/(eV/Å)  pressure/GPa  cycles
   1  -843.43439   1023.493        0.9911        -0.804      12
   2  -843.41313   1003.155        1.2374        -0.531      11
   3  -843.54132   1006.642        0.5282        -0.415      12
   4  -843.57317    987.349        0.5068         0.208      13
   5  -843.56879    976.125        0.8145         0.405      12
   6  -843.58995    991.218        1.0424          0.26      14
   7  -843.55177    999.656        0.5665         -0.23      13
   8  -843.63096    991.808        1.0319        -0.001      13
   9  -843.63967    998.141        0.4872        -0.339      13
  10  -843.66358    984.936        0.4834         -0.08      12
  11  -843.66483     985.66        0.7668         0.171      12
  12  -843.68868      988.6        0.4493        -0.028      12
  13  -843.70872    992.308        0.4392         -0.13      12
  14  -843.69156    989.289           0.5          0.06      12
  15   -843.6934    980.765        0.4267        -0.001      13
  16  -843.74851    987.811        0.3103        -0.061      12
  17  -843.74122    983.014        0.5005         0.159      15
  18  -843.74394    985.638        0.7222        -0.125      12
  19  -843.73949    980.753         0.447         0.178      13
  20   -843.7681    984.679        0.4067        -0.075      12
  21  -843.76461    985.283        0.4435         0.015      12
  22  -843.77638    981.084        0.3194         0.102      12
  23  -843.78806    983.893        0.2435        -0.031      12
  24  -843.79746    984.387        0.1435        -0.028      12
  25  -843.79296    982.263        0.2868         0.044      13
  26  -843.80743    980.475        0.1592         0.047      12
  27  -843.80571    985.988        0.1574        -0.055      12
  28  -843.81212    983.051        0.1145         0.004      11
  29  -843.81284    983.516        0.1372         -0.03      12
  30   -843.8164    982.935         0.047        -0.016      11
  31  -843.81788    982.309        0.0584        -0.016      12
  32  -843.81988    980.696        0.0373         0.006      13
  33  -843.81881    977.398         0.093        -0.005      13
  34  -843.82306     979.63         0.069        -0.019      11
  35  -843.82356    976.747        0.0498         0.028      10
  36   -843.8249    978.583        0.0209         0.005      10

VASP's OSZICAR for S40, on the final 3×3×2 k-mesh:
       N       E                     dE             d eps       ncg     rms          rms(c)
DAV:   1    -0.843921521114E+03   -0.84392E+03   -0.73724E+00  7432   0.174E+01    0.353E+00
DAV:   2    -0.843855334560E+03    0.66187E-01   -0.86406E-01  8584   0.681E+00    0.318E+00
DAV:   3    -0.843847206545E+03    0.81280E-02   -0.10394E-01  9040   0.176E+00    0.261E+00
DAV:   4    -0.843848861726E+03   -0.16552E-02   -0.44293E-02  8424   0.154E+00    0.111E+00
DAV:   5    -0.843836931195E+03    0.11931E-01   -0.23639E-02  8624   0.127E+00    0.435E-01
DAV:   6    -0.843836982603E+03   -0.51408E-04   -0.15953E-02  8584   0.596E-01    0.175E-01
DAV:   7    -0.843836821587E+03    0.16102E-03   -0.95722E-04  8080   0.189E-01    0.935E-02
DAV:   8    -0.843836629927E+03    0.19166E-03   -0.34797E-04  7328   0.993E-02    0.554E-02
DAV:   9    -0.843836591437E+03    0.38490E-04   -0.14898E-04  6976   0.722E-02    0.465E-02
DAV:  10    -0.843836570228E+03    0.21209E-04   -0.57294E-05  4952   0.443E-02    0.182E-02
DAV:  11    -0.843836559865E+03    0.10363E-04   -0.36062E-05  4456   0.384E-02
   1 F= -.84383656E+03 E0= -.84383656E+03  d E =-.207483-108

S41, as DFT relaxed it:
P1; a 7.644, b 8.055, c 8.599, α 88.6, β 87.5, γ 67.9
Cs 0.478 0.530 0.913
Cs 0.435 0.538 0.421
Cs 0.079 0.118 0.217
Cs 0.024 0.395 0.684
Po 0.624 0.999 0.320
Po 0.531 0.971 0.647
Po 0.938 0.938 0.781
Po 0.932 0.653 0.152
F 0.836 0.686 0.907
F 0.003 0.039 0.571
F 0.856 0.958 0.040
F 0.046 0.502 0.352
F 0.789 0.212 0.818
F 0.439 0.265 0.662
F 0.181 0.718 0.165
F 0.161 0.694 0.693
F 0.161 0.999 0.868
F 0.134 0.426 0.041
F 0.760 0.496 0.173
F 0.629 0.676 0.634
Cs has 6 to 9 F at 2.87–3.41 Å; Po has 1 to 6 F at 2.08–2.88 Å.

The relaxation of S41 on the coarser k-mesh, printed by the script:
step   energy/eV  volume/Å³  force/(eV/Å)  pressure/GPa  cycles
   1  -421.62299    500.574        0.7679        -0.643       9
   2  -421.61579    490.616        0.8368        -0.217      10
   3  -421.61198    490.192        0.9228        -0.037      12
   4  -421.59976    483.636        0.8943         0.398      13
   5   -421.6237    494.519        0.8904         0.196      14
   6  -421.57486    492.519        0.8053        -0.249      13
   7  -421.60944    485.513        0.5627         0.166      13
   8  -421.65348    489.239        0.5987        -0.145      12
   9  -421.61158    483.721        0.6753         0.554      13
  10  -421.65397     493.29        0.6273         -0.06      13
  11  -421.64782    489.819        0.9411         0.186      14
  12  -421.66481    489.184        0.5284         -0.16      11
  13  -421.61278    488.051        0.6773         0.237      12
  14  -421.67137    491.525        0.5435        -0.051      14
  15  -421.69838    490.128        0.3185         0.096      15
  16  -421.68729    490.403        0.2703        -0.089      11
  17  -421.69321    489.361        0.3849        -0.071      11
  18  -421.70592    490.011          0.15        -0.012      12
  19  -421.70877    490.332          0.14        -0.011      12
  20  -421.71043    490.184        0.0671        -0.031      10
  21  -421.71093    489.695        0.0634         0.079      10
  22  -421.71083    490.908        0.0628        -0.054      13
  23  -421.71122    490.288        0.0297         -0.07      11
  24   -421.7109    488.619         0.037         0.042      12
  25  -421.71142    489.447        0.0208          0.03      13
  26   -421.7114    489.477        0.0319         0.036      12
  27  -421.71149    490.148        0.0145         0.008      14

VASP's OSZICAR for S41, on the final 4×3×3 k-mesh:
       N       E                     dE             d eps       ncg     rms          rms(c)
DAV:   1    -0.422203937639E+03   -0.42220E+03   -0.63820E+00  8168   0.193E+01    0.516E+00
DAV:   2    -0.421702275637E+03    0.50166E+00   -0.20492E+00  8032   0.169E+01    0.207E+00
DAV:   3    -0.421712356607E+03   -0.10081E-01   -0.27257E-01  8368   0.303E+00    0.136E+00
DAV:   4    -0.421710383439E+03    0.19732E-02   -0.29209E-02  7784   0.168E+00    0.619E-01
DAV:   5    -0.421709909020E+03    0.47442E-03   -0.61286E-03  8208   0.774E-01    0.671E-02
DAV:   6    -0.421710018067E+03   -0.10905E-03   -0.12493E-03  8144   0.246E-01    0.689E-02
DAV:   7    -0.421710034936E+03   -0.16869E-04   -0.79838E-05  7224   0.105E-01    0.367E-02
DAV:   8    -0.421710048132E+03   -0.13196E-04   -0.27134E-05  5264   0.423E-02    0.134E-02
DAV:   9    -0.421710049738E+03   -0.16060E-05   -0.58077E-06  3800   0.280E-02
   1 F= -.42171005E+03 E0= -.42171005E+03  d E =-.315788E-17

S43, as DFT relaxed it:
P1; a 8.868, b 9.136, c 12.982, α 72.1, β 85.8, γ 88.5
Cs 0.246 0.786 0.731
Cs 0.742 0.762 0.723
Cs 0.010 0.651 0.424
Cs 0.980 0.923 0.050
Cs 0.721 0.264 0.724
Cs 0.231 0.265 0.742
Cs 0.517 0.161 0.424
Cs 0.448 0.373 0.037
Po 0.004 0.423 0.218
Po 0.137 0.113 0.274
Po 0.948 0.376 0.975
Po 0.432 0.907 0.212
Po 0.590 0.609 0.273
Po 0.482 0.601 0.523
Po 0.483 0.916 0.949
Po 0.005 0.122 0.523
F 0.008 0.329 0.568
F 0.809 0.196 0.071
F 0.013 0.881 0.549
F 0.041 0.526 0.825
F 0.248 0.595 0.573
F 0.742 0.465 0.905
F 0.716 0.588 0.552
F 0.151 0.247 0.993
F 0.368 0.520 0.375
F 0.128 0.521 0.051
F 0.481 0.541 0.692
F 0.936 0.238 0.877
F 0.493 0.824 0.543
F 0.253 0.939 0.915
F 0.491 0.359 0.568
F 0.721 0.914 0.921
F 0.768 0.083 0.559
F 0.484 0.157 0.913
F 0.235 0.103 0.561
F 0.474 0.698 0.921
F 0.868 0.335 0.376
F 0.823 0.686 0.218
F 0.988 0.035 0.693
F 0.500 0.988 0.779
Cs has 5 to 12 F at 2.80–3.45 Å; Po has 0 to 5 F at 2.05–2.30 Å.

The relaxation of S43 on the coarser k-mesh, printed by the script:
step   energy/eV  volume/Å³  force/(eV/Å)  pressure/GPa  cycles
   1  -842.89427   1042.538        0.9876        -0.742      12
   2  -842.91491    1021.82        1.0031        -0.334      12
   3  -842.75264   1020.742        1.7644         0.663      13
   4  -842.94831   1012.259        0.7062        -0.248      14
   5  -842.98084   1007.327        0.8163         0.242      15
   6  -842.98786   1009.108        0.6359         0.351      13
   7   -843.0349    1015.58        0.5277         0.073      12
   8  -843.05324   1019.466        0.6036        -0.141      13
   9  -843.00141   1013.927        0.7073        -0.321      14
  10   -842.9348   1005.631        0.9255         0.391      14
  11  -842.98843   1008.172        1.4606        -0.213      13
  12  -843.10892   1001.663        0.6712         0.206      13
  13  -843.00776   1024.257        1.0612        -0.267      15
  14  -843.02954    997.172        0.8038         0.143      16
  15  -843.06349    1017.41        0.5908        -0.294      14
  16  -843.10562   1005.191        0.6607         0.094      13
  17  -843.10155   1012.985        0.7565        -0.298      13
  18  -843.10409   1005.786        0.6699         -0.01      13
  19  -843.13699   1000.214        0.5974         0.013      13
  20  -843.10987   1009.868        0.5757        -0.201      14
  21  -843.15876   1004.679         0.489        -0.039      13
  22  -843.17355   1003.812        0.3968        -0.036      11
  23  -843.19382   1002.229        0.2301        -0.083      12
  24  -843.17443    996.702         0.579         0.159      10
  25  -843.19599   1001.362         0.245        -0.123      12
  26  -843.21688    997.918        0.3119         0.012      12
  27  -843.22723    996.401        0.1721         0.053      12
  28  -843.24086    995.358        0.1259        -0.027      11
  29  -843.26056    994.489        0.2192        -0.121      12
  30  -843.28306    992.401         0.184        -0.068      12
  31  -843.29057    993.701        0.2574         0.082      12
  32  -843.30318    994.335        0.1569         0.032      11
  33  -843.30224     991.41         0.175        -0.024      11
  34  -843.31692    995.384        0.0775         -0.02      13
  35  -843.31681    994.029        0.1217         0.045      12
  36  -843.32289    996.077        0.0593        -0.033      13
  37  -843.32334    996.141        0.0822         0.016      12
  38  -843.32711    996.827         0.048         0.001      12
  39  -843.32713    996.918        0.0851             0      12
  40  -843.32852     998.29        0.0261        -0.023      12

VASP's OSZICAR for S43, on the final 3×3×2 k-mesh:
       N       E                     dE             d eps       ncg     rms          rms(c)
DAV:   1    -0.843403777025E+03   -0.84340E+03   -0.73212E+00  7352   0.174E+01    0.347E+00
DAV:   2    -0.843339074169E+03    0.64703E-01   -0.85182E-01  8600   0.678E+00    0.336E+00
DAV:   3    -0.843333404784E+03    0.56694E-02   -0.95686E-02  8984   0.162E+00    0.264E+00
DAV:   4    -0.843328893947E+03    0.45108E-02   -0.29123E-02  7784   0.116E+00    0.968E-01
DAV:   5    -0.843321950039E+03    0.69439E-02   -0.19921E-02  8304   0.107E+00    0.249E-01
DAV:   6    -0.843322108171E+03   -0.15813E-03   -0.11811E-02  8352   0.513E-01    0.101E-01
DAV:   7    -0.843321987077E+03    0.12109E-03   -0.82205E-04  7456   0.184E-01    0.466E-02
DAV:   8    -0.843321889351E+03    0.97726E-04   -0.23717E-04  7256   0.766E-02    0.224E-02
DAV:   9    -0.843321865790E+03    0.23562E-04   -0.51745E-05  4864   0.500E-02    0.169E-02
DAV:  10    -0.843321852764E+03    0.13026E-04   -0.81903E-05  5216   0.345E-02    0.101E-02
DAV:  11    -0.843321847821E+03    0.49431E-05   -0.30920E-05  3992   0.342E-02
   1 F= -.84332185E+03 E0= -.84332185E+03  d E =-.393661-122
